# Phonons of Tl2CoCl4 in DFT: CsRbTlCoCl6

Calculated with VASP (r²SCAN+rVV10) and phonopy.

## The displacements

| Run | Atom | Displacement (Å) | Energy above the undisplaced cell (meV) | Restoring force over displacement (eV/Å²) | Electronic steps |
| --- | --- | --- | --- | --- | --- |
| 1 | Cl 1 | −0.0132 0.0094 0.0117 | 0.37 | 2.779 | 29 |
| 2 | Cl 1 | −0.0134 −0.0093 −0.0115 | 0.72 | 3.968 | 28 |
| 3 | Cl 13 | 0.0000 −0.0200 0.0000 | 1.48 | 6.783 | 28 |
| 4 | Cl 13 | −0.0132 0.0094 0.0117 | 0.26 | 1.535 | 29 |
| 5 | Cl 13 | −0.0134 −0.0093 −0.0115 | 1.56 | 7.039 | 28 |
| 6 | Cl 37 | −0.0132 0.0094 0.0117 | 1.55 | 6.746 | 28 |
| 7 | Cl 37 | −0.0134 −0.0093 −0.0115 | 0.24 | 2.169 | 28 |
| 8 | Co 49 | −0.0132 0.0094 0.0117 | 2.04 | 11.646 | 28 |
| 9 | Co 49 | −0.0134 −0.0093 −0.0115 | 2.08 | 9.649 | 40 |
| 10 | Tl 61 | −0.0132 0.0094 0.0117 | 0.25 | 1.454 | 28 |
| 11 | Tl 61 | −0.0134 −0.0093 −0.0115 | 0.26 | 1.612 | 24 |
| 12 | Tl 73 | −0.0132 0.0094 0.0117 | 0.27 | 1.371 | 24 |
| 13 | Tl 73 | −0.0134 −0.0093 −0.0115 | −0.01 | 1.291 | 29 |
| 14 | Cl 1 | 0.0132 −0.0094 −0.0117 | 0.74 | 2.804 | 28 |
| 15 | Cl 1 | 0.0134 0.0093 0.0115 | 0.87 | 4.054 | 28 |
| 16 | Cl 13 | 0.0000 0.0200 0.0000 | 1.29 | 6.961 | 23 |
| 17 | Cl 13 | 0.0132 −0.0094 −0.0117 | 0.38 | 1.613 | 24 |
| 18 | Cl 13 | 0.0134 0.0093 0.0115 | 1.33 | 7.360 | 24 |
| 19 | Cl 37 | 0.0132 −0.0094 −0.0117 | 1.24 | 7.106 | 24 |
| 20 | Cl 37 | 0.0134 0.0093 0.0115 | 0.61 | 2.125 | 28 |
| 21 | Co 49 | 0.0132 −0.0094 −0.0117 | 2.11 | 8.872 | 28 |
| 22 | Co 49 | 0.0134 0.0093 0.0115 | 1.79 | 9.981 | 40 |
| 23 | Tl 61 | 0.0132 −0.0094 −0.0117 | 0.34 | 1.497 | 28 |
| 24 | Tl 61 | 0.0134 0.0093 0.0115 | 0.44 | 1.672 | 23 |
| 25 | Tl 73 | 0.0132 −0.0094 −0.0117 | 0.32 | 1.407 | 23 |
| 26 | Tl 73 | 0.0134 0.0093 0.0115 | 0.49 | 1.132 | 28 |

## The run that the report quotes

```
DAV:  22    -0.180177478571E+04   -0.20604E-04   -0.52392E-05  3232   0.598E-02    0.200E-02
DAV:  23    -0.180177477895E+04    0.67600E-05   -0.11135E-05  1960   0.517E-02    0.142E-02
DAV:  24    -0.180177477110E+04    0.78574E-05   -0.38786E-05  2848   0.492E-02    0.144E-02
DAV:  25    -0.180177477798E+04   -0.68818E-05   -0.36032E-06  1712   0.363E-02    0.119E-02
DAV:  26    -0.180177479020E+04   -0.12217E-04   -0.54355E-06  1800   0.286E-02    0.741E-03
DAV:  27    -0.180177480280E+04   -0.12600E-04   -0.29702E-06  1624   0.332E-02    0.324E-03
DAV:  28    -0.180177480167E+04    0.11279E-05   -0.11962E-05  1816   0.207E-02
   1 F= -.18017748E+04 E0= -.18017748E+04  d E =-.184833E-32  mag=    36.0003
```

```
  FREE ENERGIE OF THE ION-ELECTRON SYSTEM (eV)
  ---------------------------------------------------
  free  energy   TOTEN  =     -1801.77480167 eV

  energy  without entropy=    -1801.77480167  energy(sigma->0) =    -1801.77480167
 POSITION                                       TOTAL-FORCE (eV/Angst)
 -----------------------------------------------------------------------------------
     -8.80654     -1.72182     -0.31494        -0.009908      0.000357      0.002107
     -2.25409     -1.72182     -0.33741        -0.009786      0.000069      0.003543
    -15.35899     -1.72182     -0.29247        -0.010115     -0.000641      0.003259
     -8.80654     -8.60912     -0.31494        -0.007552     -0.000040      0.003081
     -2.25409     -8.60913     -0.33741        -0.009073      0.000091      0.004034
    -15.35899     -8.60912     -0.29247        -0.008153      0.003570      0.059708
    -17.40326    -12.05277      0.40483         0.008093     -0.000048     -0.002593
    -10.85081    -12.05278      0.38236         0.010398     -0.000594     -0.003271
     -4.29836    -12.05278      0.35989         0.009158     -0.000077     -0.002998
    -17.40326     -5.16547      0.40483         0.009380     -0.000635     -0.000980
    -10.85081     -5.16548      0.38236         0.009590      0.000446     -0.002438
     -4.29836     -5.16548      0.35989         0.009050      0.000050     -0.002594
     -5.81794    -13.81984     -2.48158         0.001398      0.004113      0.001878
     -9.00345     -6.93254      6.09264         0.002800      0.004776      0.003669
    -12.37039    -13.81984     -2.45911         0.004461      0.003337      0.002211
     -5.81794     -6.93254     -2.48158         0.002677      0.005025      0.003069
     -9.00345     -0.04524      6.09264         0.002874      0.004045      0.004858
    -12.37039     -6.93254     -2.45911         0.003245      0.006052      0.001993
    -10.65390     -6.84206     -6.02523        -0.003422     -0.004334     -0.003120
    -13.83941      0.04524      2.54900        -0.004211     -0.006351     -0.002481
     -7.28696      0.04524      2.52653        -0.003619     -0.004592     -0.003492
    -10.65390    -13.72936     -6.02523        -0.001980     -0.005084     -0.002100
    -13.83941     -6.84206      2.54900         0.002892      0.012663      0.005266
     -7.28696     -6.84206      2.52653        -0.003009     -0.004476     -0.002805
    -10.65390    -17.26349     -6.02523        -0.001448      0.005396     -0.002087
    -13.83941    -10.37619      2.54900        -0.049188      0.068269     -0.019286
     -7.28696    -10.37619      2.52653        -0.003048      0.004565     -0.002776
    -10.65390    -10.37619     -6.02523        -0.003062      0.004518     -0.002788
    -13.83941     -3.48889      2.54900        -0.003912      0.004465     -0.001992
     -7.28696     -3.48889      2.52653        -0.003736      0.004653     -0.003615
     -5.81794     -3.39841     -2.48158         0.001765     -0.003670      0.003065
     -9.00345      3.48889      6.09264         0.003135     -0.004898      0.003796
    -12.37039     -3.39841     -2.45911         0.003622     -0.003925      0.002692
     -5.81794    -10.28571     -2.48158         0.002588     -0.005576      0.002202
     -9.00345     -3.39841      6.09264         0.002438     -0.004028      0.004444
    -12.37039    -10.28571     -2.45911         0.003496     -0.005725      0.001946
     -7.30491    -15.49642     -5.54887        -0.105416      0.002328      0.046175
    -10.49042     -8.60912      3.02536         0.000368      0.000598     -0.014309
     -3.93797     -8.60912      3.00289         0.000022     -0.000118     -0.015150
     -7.30491     -8.60912     -5.54887        -0.001201     -0.000676     -0.015159
    -10.49042     -1.72182      3.02536        -0.000679     -0.000243     -0.015385
     -3.93797     -1.72182      3.00289        -0.000625      0.000069     -0.015653
     -9.16693     -5.16547     -2.95794         0.000213      0.000999      0.015600
    -12.35244      1.72183      5.61628         0.000671     -0.000382      0.017723
    -15.71938     -5.16548     -2.93547         0.000350      0.000406      0.015679
     -9.16693    -12.05278     -2.95794         0.001631     -0.000693      0.014673
    -12.35244     -5.16547      5.61628         0.000221     -0.000156      0.016356
    -15.71938    -12.05278     -2.93547        -0.000336     -0.000250      0.014538
    -15.10044     -8.59976      1.97261         0.163989     -0.089980     -0.117532
     -8.53475     -8.60913      1.93844        -0.004499      0.000931      0.019119
    -11.90168    -15.49643     -6.61331        -0.004844      0.001130      0.018603
    -15.08720     -1.72182      1.96091        -0.002426      0.002260      0.017927
     -8.53475     -1.72183      1.93844        -0.002874      0.001042      0.020184
    -11.90168     -8.60913     -6.61331        -0.003863      0.001357      0.019566
    -11.12260     -5.16547     -1.87103         0.002165     -0.002087     -0.017980
     -4.57015     -5.16547     -1.89350         0.004570     -0.001469     -0.018725
     -7.75567      1.72183      6.68073         0.003447     -0.001196     -0.019711
    -11.12260    -12.05277     -1.87103         0.001611      0.000820     -0.017090
     -4.57015    -12.05277     -1.89350         0.004297      0.000041     -0.018153
     -7.75567     -5.16547      6.68073         0.004339     -0.000855     -0.018568
    -18.51424     -8.60912      0.29544        -0.007198     -0.000424     -0.012177
    -11.96179     -8.60912      0.27297        -0.015086     -0.002713      0.001496
     -5.40934     -8.60913      0.25050        -0.006656      0.000147     -0.001756
    -18.51424     -1.72182      0.29544        -0.005951      0.000234     -0.002259
    -11.96179     -1.72182      0.27297        -0.006713      0.000375     -0.001369
     -5.40934     -1.72182      0.25050        -0.005710     -0.000228     -0.001184
     -7.69556     -5.16548     -0.20555         0.005480     -0.000268      0.002831
     -1.14311     -5.16548     -0.22803         0.005097      0.000539      0.001665
    -14.24801     -5.16547     -0.18308         0.005298     -0.001758      0.000786
     -7.69556    -12.05278     -0.20555         0.005012      0.000560      0.003437
     -1.14311    -12.05278     -0.22803         0.005854     -0.000303      0.002119
    -14.24801    -12.05277     -0.18308         0.005562      0.005561      0.006951
     -9.71626    -15.49642     -3.47636        -0.017122      0.000125     -0.003798
    -12.90178     -8.60912      5.09787        -0.009295     -0.003723     -0.011327
     -6.34933     -8.60912      5.07540        -0.011201      0.000212     -0.008824
     -9.71626     -8.60913     -3.47636        -0.011674      0.000182     -0.008008
    -12.90178     -1.72182      5.09787        -0.011003      0.000721     -0.009351
     -6.34933     -1.72182      5.07540        -0.009793      0.000047     -0.005319
     -6.75557     -5.16548     -5.03045         0.014974     -0.002903      0.008146
     -9.94109      1.72182      3.54377         0.009593      0.000624      0.008806
    -13.30802     -5.16548     -5.00798         0.010146     -0.000616      0.010006
     -6.75557    -12.05278     -5.03045         0.010408      0.007592      0.011580
     -9.94109     -5.16547      3.54377         0.011107     -0.000223      0.009287
    -13.30802    -12.05278     -5.00798         0.009905      0.000599      0.010134
 -----------------------------------------------------------------------------------
    total drift:                                0.018343     -0.003080     -0.023348
```

## Frequencies at the wave vectors that the supercell holds, in THz

(−0.333, 0.000, −0.333): 0.47 0.54 0.66 0.67 0.86 0.91 0.95 1.04 1.09 1.13 1.27 1.32 1.44 1.52 1.67 1.68 2.13 2.18 2.22 2.23 2.43 2.47 2.61 2.70 2.75 2.97 3.19 3.42 3.51 3.66 4.06 4.33 4.42 4.86 8.41 8.51 9.31 9.31 9.32 9.34 9.93 10.06

(0.000, 0.500, 0.500): 0.65 0.65 0.76 0.76 0.91 0.91 1.00 1.00 1.25 1.25 1.48 1.48 1.57 1.57 1.77 1.77 2.13 2.13 2.15 2.15 2.68 2.68 2.99 2.99 3.18 3.18 3.34 3.34 3.50 3.50 4.00 4.00 4.15 4.15 8.35 8.35 9.21 9.21 9.58 9.58 9.86 9.86

(0.333, 0.500, −0.167): 0.65 0.65 0.83 0.83 0.94 0.94 1.03 1.03 1.25 1.25 1.32 1.32 1.42 1.42 1.59 1.59 2.16 2.16 2.25 2.25 2.69 2.69 3.01 3.01 3.28 3.28 3.41 3.41 3.59 3.59 4.07 4.07 4.32 4.32 8.34 8.34 9.12 9.12 9.67 9.67 9.84 9.84

Further known sources of error: the electrons' incomplete convergence.
